# Tests for magnetic moments: AgB3PbF12

The nominal charges in AgB3PbF12 are Ag +1, B +3, Pb +2 and F -1.

Our DFT code, spin-polarised r²SCAN, polymorph F1 (state F1-SQS), seeded moments: parallel (some lines and columns)
Crystal: 34 atoms, lattice volume = 443.186 Å³
Starting moments: Σ|m| = 34 μB on 34 of 34 sites
SCF iter   1: F=-59416.819511 eV  dr2=6.28e1  M=0.000 μB ∫|m|=3.395 μB
SCF iter   2: F=-59438.027152 eV  dr2=2.23e1  M=0.000 μB ∫|m|=2.386 μB
SCF iter   9: F=-59448.660680 eV  dr2=2.39e-4  M=0.000 μB ∫|m|=0.125 μB
SCF iter  17: F=-59448.661595 eV  dr2=5.02e-10  M=0.000 μB ∫|m|=0.000 μB
SCF converged after 17 iterations
Magnetization: 0.0000 μB (126.0000 up, 126.0000 down)
Absolute magnetization: 0.0000 μB (∫|ρ↑−ρ↓|, with the PAW one-centre terms)
E sigma→0 (E₀):  -59448.661595 eV

Our DFT code, spin-polarised r²SCAN, polymorph F1 (state F1-SQS), seeded moments: opposed 1 (some lines and columns)
Crystal: 34 atoms, lattice volume = 443.186 Å³
Starting moments: Σ|m| = 34 μB on 34 of 34 sites
SCF iter   1: F=-59415.132847 eV  dr2=6.34e1  M=0.000 μB ∫|m|=5.318 μB
SCF iter   2: F=-59437.408242 eV  dr2=2.22e1  M=0.000 μB ∫|m|=4.095 μB
SCF iter   9: F=-59448.658966 eV  dr2=7.30e-4  M=0.000 μB ∫|m|=0.196 μB
SCF iter  17: F=-59448.661595 eV  dr2=2.85e-10  M=0.000 μB ∫|m|=0.000 μB
SCF converged after 17 iterations
Magnetization: 0.0000 μB (126.0000 up, 126.0000 down)
Absolute magnetization: 0.0000 μB (∫|ρ↑−ρ↓|, with the PAW one-centre terms)
E sigma→0 (E₀):  -59448.661595 eV

Our DFT code, spin-polarised r²SCAN, polymorph F1 (state F1-SQS), seeded moments: opposed 2 (some lines and columns)
Crystal: 34 atoms, lattice volume = 443.186 Å³
Starting moments: Σ|m| = 34 μB on 34 of 34 sites
SCF iter   1: F=-59415.436807 eV  dr2=6.33e1  M=0.000 μB ∫|m|=4.642 μB
SCF iter   2: F=-59437.572019 eV  dr2=2.22e1  M=0.000 μB ∫|m|=3.546 μB
SCF iter   9: F=-59448.659083 eV  dr2=7.39e-4  M=0.000 μB ∫|m|=0.183 μB
SCF iter  17: F=-59448.661595 eV  dr2=2.93e-10  M=0.000 μB ∫|m|=0.000 μB
SCF converged after 17 iterations
Magnetization: 0.0000 μB (126.0000 up, 126.0000 down)
Absolute magnetization: 0.0000 μB (∫|ρ↑−ρ↓|, with the PAW one-centre terms)
E sigma→0 (E₀):  -59448.661595 eV

Our DFT code, spin-polarised r²SCAN, polymorph S138 (state S135), seeded moments: parallel (some lines and columns)
Crystal: 34 atoms, lattice volume = 428.398 Å³
Starting moments: Σ|m| = 34 μB on 34 of 34 sites
SCF iter   1: F=-59417.463998 eV  dr2=6.02e1  M=0.032 μB ∫|m|=3.396 μB
SCF iter   2: F=-59439.089865 eV  dr2=2.04e1  M=0.000 μB ∫|m|=2.386 μB
SCF iter   9: F=-59449.214694 eV  dr2=9.03e-5  M=0.000 μB ∫|m|=0.123 μB
SCF iter  17: F=-59449.215508 eV  dr2=2.35e-10  M=0.000 μB ∫|m|=0.000 μB
SCF converged after 17 iterations
Magnetization: 0.0000 μB (126.0000 up, 126.0000 down)
Absolute magnetization: 0.0000 μB (∫|ρ↑−ρ↓|, with the PAW one-centre terms)
E sigma→0 (E₀):  -59449.215508 eV

Our DFT code, spin-polarised r²SCAN, polymorph S138 (state S135), seeded moments: opposed 1 (some lines and columns)
Crystal: 34 atoms, lattice volume = 428.398 Å³
Starting moments: Σ|m| = 34 μB on 34 of 34 sites
SCF iter   1: F=-59415.875011 eV  dr2=6.07e1  M=0.000 μB ∫|m|=5.304 μB
SCF iter   2: F=-59438.456197 eV  dr2=2.04e1  M=0.000 μB ∫|m|=4.098 μB
SCF iter   9: F=-59449.213451 eV  dr2=4.18e-5  M=0.000 μB ∫|m|=0.186 μB
SCF iter  17: F=-59449.215508 eV  dr2=1.08e-10  M=0.000 μB ∫|m|=0.000 μB
SCF converged after 17 iterations
Magnetization: 0.0000 μB (126.0000 up, 126.0000 down)
Absolute magnetization: 0.0000 μB (∫|ρ↑−ρ↓|, with the PAW one-centre terms)
E sigma→0 (E₀):  -59449.215508 eV

Our DFT code, spin-polarised r²SCAN, polymorph S138 (state S135), seeded moments: opposed 2 (some lines and columns)
Crystal: 34 atoms, lattice volume = 428.398 Å³
Starting moments: Σ|m| = 34 μB on 34 of 34 sites
SCF iter   1: F=-59416.215877 eV  dr2=6.06e1  M=0.000 μB ∫|m|=4.767 μB
SCF iter   2: F=-59438.611052 eV  dr2=2.04e1  M=0.000 μB ∫|m|=3.646 μB
SCF iter   9: F=-59449.213477 eV  dr2=5.54e-5  M=0.000 μB ∫|m|=0.179 μB
SCF iter  17: F=-59449.215508 eV  dr2=1.46e-10  M=0.000 μB ∫|m|=0.000 μB
SCF converged after 17 iterations
Magnetization: 0.0000 μB (126.0000 up, 126.0000 down)
Absolute magnetization: 0.0000 μB (∫|ρ↑−ρ↓|, with the PAW one-centre terms)
E sigma→0 (E₀):  -59449.215508 eV

Our DFT code, spin-polarised r²SCAN, polymorph S26, seeded moments: parallel (some lines and columns)
Crystal: 34 atoms, lattice volume = 392.317 Å³
Starting moments: Σ|m| = 34 μB on 34 of 34 sites
SCF iter   1: F=-59417.795128 eV  dr2=6.00e1  M=0.000 μB ∫|m|=3.312 μB
SCF iter   2: F=-59438.527994 eV  dr2=2.12e1  M=0.000 μB ∫|m|=2.338 μB
SCF iter   9: F=-59448.976678 eV  dr2=1.45e-4  M=0.000 μB ∫|m|=0.119 μB
SCF iter  17: F=-59448.977494 eV  dr2=1.34e-10  M=0.000 μB ∫|m|=0.000 μB
SCF converged after 17 iterations
Magnetization: 0.0000 μB (126.0000 up, 126.0000 down)
Absolute magnetization: 0.0000 μB (∫|ρ↑−ρ↓|, with the PAW one-centre terms)
E sigma→0 (E₀):  -59448.977494 eV

Our DFT code, spin-polarised r²SCAN, polymorph S26, seeded moments: opposed 1 (some lines and columns)
Crystal: 34 atoms, lattice volume = 392.317 Å³
Starting moments: Σ|m| = 34 μB on 34 of 34 sites
SCF iter   1: F=-59416.410560 eV  dr2=6.03e1  M=0.000 μB ∫|m|=5.248 μB
SCF iter   2: F=-59437.918931 eV  dr2=2.11e1  M=0.000 μB ∫|m|=4.057 μB
SCF iter   9: F=-59448.975040 eV  dr2=5.52e-4  M=0.000 μB ∫|m|=0.190 μB
SCF iter  17: F=-59448.977494 eV  dr2=3.92e-11  M=0.000 μB ∫|m|=0.000 μB
SCF converged after 17 iterations
Magnetization: 0.0000 μB (126.0000 up, 126.0000 down)
Absolute magnetization: 0.0000 μB (∫|ρ↑−ρ↓|, with the PAW one-centre terms)
E sigma→0 (E₀):  -59448.977494 eV

Our DFT code, spin-polarised r²SCAN, polymorph S26, seeded moments: opposed 2 (some lines and columns)
Crystal: 34 atoms, lattice volume = 392.317 Å³
Starting moments: Σ|m| = 34 μB on 34 of 34 sites
SCF iter   1: F=-59416.643634 eV  dr2=6.03e1  M=0.000 μB ∫|m|=4.666 μB
SCF iter   2: F=-59438.071730 eV  dr2=2.11e1  M=0.000 μB ∫|m|=3.589 μB
SCF iter   9: F=-59448.975150 eV  dr2=4.81e-4  M=0.000 μB ∫|m|=0.182 μB
SCF iter  17: F=-59448.977494 eV  dr2=4.70e-11  M=0.000 μB ∫|m|=0.000 μB
SCF converged after 17 iterations
Magnetization: 0.0000 μB (126.0000 up, 126.0000 down)
Absolute magnetization: 0.0000 μB (∫|ρ↑−ρ↓|, with the PAW one-centre terms)
E sigma→0 (E₀):  -59448.977494 eV

Our DFT code, spin-polarised r²SCAN, polymorph F2 (state S5), seeded moments: parallel (some lines and columns)
Crystal: 34 atoms, lattice volume = 425.807 Å³
Starting moments: Σ|m| = 34 μB on 34 of 34 sites
SCF iter   1: F=-59416.901710 eV  dr2=6.23e1  M=0.000 μB ∫|m|=3.366 μB
SCF iter   2: F=-59438.292920 eV  dr2=2.20e1  M=0.000 μB ∫|m|=2.369 μB
SCF iter   9: F=-59449.036482 eV  dr2=1.89e-4  M=0.000 μB ∫|m|=0.123 μB
SCF iter  17: F=-59449.037346 eV  dr2=3.86e-10  M=0.000 μB ∫|m|=0.000 μB
SCF converged after 17 iterations
Magnetization: 0.0000 μB (126.0000 up, 126.0000 down)
Absolute magnetization: 0.0000 μB (∫|ρ↑−ρ↓|, with the PAW one-centre terms)
E sigma→0 (E₀):  -59449.037346 eV

Our DFT code, spin-polarised r²SCAN, polymorph F2 (state S5), seeded moments: opposed 1 (some lines and columns)
Crystal: 34 atoms, lattice volume = 425.807 Å³
Starting moments: Σ|m| = 34 μB on 34 of 34 sites
SCF iter   1: F=-59415.223567 eV  dr2=6.29e1  M=0.000 μB ∫|m|=5.139 μB
SCF iter   2: F=-59437.715906 eV  dr2=2.19e1  M=0.000 μB ∫|m|=3.956 μB
SCF iter   9: F=-59449.035009 eV  dr2=4.31e-4  M=0.000 μB ∫|m|=0.187 μB
SCF iter  17: F=-59449.037346 eV  dr2=2.02e-10  M=0.000 μB ∫|m|=0.000 μB
SCF converged after 17 iterations
Magnetization: 0.0000 μB (126.0000 up, 126.0000 down)
Absolute magnetization: 0.0000 μB (∫|ρ↑−ρ↓|, with the PAW one-centre terms)
E sigma→0 (E₀):  -59449.037346 eV

Our DFT code, spin-polarised r²SCAN, polymorph F2 (state S5), seeded moments: opposed 2 (some lines and columns)
Crystal: 34 atoms, lattice volume = 425.807 Å³
Starting moments: Σ|m| = 34 μB on 34 of 34 sites
SCF iter   1: F=-59415.452219 eV  dr2=6.29e1  M=0.000 μB ∫|m|=4.668 μB
SCF iter   2: F=-59437.823042 eV  dr2=2.19e1  M=0.000 μB ∫|m|=3.572 μB
SCF iter   9: F=-59449.035069 eV  dr2=4.44e-4  M=0.000 μB ∫|m|=0.180 μB
SCF iter  17: F=-59449.037346 eV  dr2=1.96e-10  M=0.000 μB ∫|m|=0.000 μB
SCF converged after 17 iterations
Magnetization: 0.0000 μB (126.0000 up, 126.0000 down)
Absolute magnetization: 0.0000 μB (∫|ρ↑−ρ↓|, with the PAW one-centre terms)
E sigma→0 (E₀):  -59449.037346 eV

Our DFT code, spin-polarised r²SCAN, polymorph F3 (state S6), seeded moments: parallel (some lines and columns)
Crystal: 34 atoms, lattice volume = 418.874 Å³
Starting moments: Σ|m| = 34 μB on 34 of 34 sites
SCF iter   1: F=-59420.725804 eV  dr2=5.59e1  M=0.000 μB ∫|m|=3.298 μB
SCF iter   2: F=-59439.676848 eV  dr2=1.94e1  M=0.000 μB ∫|m|=2.342 μB
SCF iter   9: F=-59449.048402 eV  dr2=1.62e-4  M=0.000 μB ∫|m|=0.122 μB
SCF iter  17: F=-59449.049249 eV  dr2=2.02e-10  M=0.000 μB ∫|m|=0.000 μB
SCF converged after 17 iterations
Magnetization: 0.0000 μB (126.0000 up, 126.0000 down)
Absolute magnetization: 0.0000 μB (∫|ρ↑−ρ↓|, with the PAW one-centre terms)
E sigma→0 (E₀):  -59449.049249 eV

Our DFT code, spin-polarised r²SCAN, polymorph F3 (state S6), seeded moments: opposed 1 (some lines and columns)
Crystal: 34 atoms, lattice volume = 418.874 Å³
Starting moments: Σ|m| = 34 μB on 34 of 34 sites
SCF iter   1: F=-59419.274988 eV  dr2=5.62e1  M=0.000 μB ∫|m|=5.215 μB
SCF iter   2: F=-59439.028560 eV  dr2=1.94e1  M=0.000 μB ∫|m|=4.043 μB
SCF iter   9: F=-59449.046862 eV  dr2=4.45e-4  M=0.000 μB ∫|m|=0.190 μB
SCF iter  17: F=-59449.049249 eV  dr2=1.38e-10  M=0.000 μB ∫|m|=0.000 μB
SCF converged after 17 iterations
Magnetization: 0.0000 μB (126.0000 up, 126.0000 down)
Absolute magnetization: 0.0000 μB (∫|ρ↑−ρ↓|, with the PAW one-centre terms)
E sigma→0 (E₀):  -59449.049249 eV

Our DFT code, spin-polarised r²SCAN, polymorph F3 (state S6), seeded moments: opposed 2 (some lines and columns)
Crystal: 34 atoms, lattice volume = 418.874 Å³
Starting moments: Σ|m| = 34 μB on 34 of 34 sites
SCF iter   1: F=-59419.546869 eV  dr2=5.61e1  M=0.000 μB ∫|m|=4.753 μB
SCF iter   2: F=-59439.164388 eV  dr2=1.94e1  M=0.000 μB ∫|m|=3.640 μB
SCF iter   9: F=-59449.046918 eV  dr2=4.32e-4  M=0.000 μB ∫|m|=0.182 μB
SCF iter  17: F=-59449.049249 eV  dr2=1.41e-10  M=0.000 μB ∫|m|=0.000 μB
SCF converged after 17 iterations
Magnetization: 0.0000 μB (126.0000 up, 126.0000 down)
Absolute magnetization: 0.0000 μB (∫|ρ↑−ρ↓|, with the PAW one-centre terms)
E sigma→0 (E₀):  -59449.049249 eV

Our DFT code, spin-polarised r²SCAN, polymorph S11, seeded moments: parallel (some lines and columns)
Crystal: 34 atoms, lattice volume = 445.090 Å³
Starting moments: Σ|m| = 34 μB on 34 of 34 sites
SCF iter   1: F=-59416.028686 eV  dr2=6.44e1  M=0.000 μB ∫|m|=3.404 μB
SCF iter   2: F=-59438.081123 eV  dr2=2.27e1  M=0.000 μB ∫|m|=2.384 μB
SCF iter   9: F=-59449.012566 eV  dr2=1.81e-4  M=0.000 μB ∫|m|=0.125 μB
SCF iter  17: F=-59449.013442 eV  dr2=6.40e-10  M=0.000 μB ∫|m|=0.000 μB
SCF converged after 17 iterations
Magnetization: 0.0000 μB (126.0000 up, 126.0000 down)
Absolute magnetization: 0.0000 μB (∫|ρ↑−ρ↓|, with the PAW one-centre terms)
E sigma→0 (E₀):  -59449.013442 eV

Our DFT code, spin-polarised r²SCAN, polymorph S11, seeded moments: opposed 1 (some lines and columns)
Crystal: 34 atoms, lattice volume = 445.090 Å³
Starting moments: Σ|m| = 34 μB on 34 of 34 sites
SCF iter   1: F=-59414.380355 eV  dr2=6.49e1  M=0.000 μB ∫|m|=5.428 μB
SCF iter   2: F=-59437.460793 eV  dr2=2.26e1  M=0.000 μB ∫|m|=4.187 μB
SCF iter   9: F=-59449.011056 eV  dr2=4.46e-4  M=0.000 μB ∫|m|=0.192 μB
SCF iter  17: F=-59449.013442 eV  dr2=4.38e-10  M=0.000 μB ∫|m|=0.000 μB
SCF converged after 17 iterations
Magnetization: 0.0000 μB (126.0000 up, 126.0000 down)
Absolute magnetization: 0.0000 μB (∫|ρ↑−ρ↓|, with the PAW one-centre terms)
E sigma→0 (E₀):  -59449.013442 eV

Our DFT code, spin-polarised r²SCAN, polymorph S11, seeded moments: opposed 2 (some lines and columns)
Crystal: 34 atoms, lattice volume = 445.090 Å³
Starting moments: Σ|m| = 34 μB on 34 of 34 sites
SCF iter   1: F=-59414.346136 eV  dr2=6.51e1  M=0.000 μB ∫|m|=4.852 μB
SCF iter   2: F=-59437.575867 eV  dr2=2.26e1  M=0.000 μB ∫|m|=3.686 μB
SCF iter   9: F=-59449.011214 eV  dr2=2.70e-4  M=0.000 μB ∫|m|=0.182 μB
SCF iter  17: F=-59449.013442 eV  dr2=5.38e-10  M=0.000 μB ∫|m|=0.000 μB
SCF converged after 17 iterations
Magnetization: 0.0000 μB (126.0000 up, 126.0000 down)
Absolute magnetization: 0.0000 μB (∫|ρ↑−ρ↓|, with the PAW one-centre terms)
E sigma→0 (E₀):  -59449.013442 eV

Our DFT code, spin-polarised r²SCAN, polymorph S13, seeded moments: parallel (some lines and columns)
Crystal: 34 atoms, lattice volume = 428.010 Å³
Starting moments: Σ|m| = 34 μB on 34 of 34 sites
SCF iter   1: F=-59417.566537 eV  dr2=6.14e1  M=0.000 μB ∫|m|=3.390 μB
SCF iter   2: F=-59438.511149 eV  dr2=2.17e1  M=0.000 μB ∫|m|=2.379 μB
SCF iter   9: F=-59448.994822 eV  dr2=2.22e-4  M=0.000 μB ∫|m|=0.124 μB
SCF iter  17: F=-59448.995718 eV  dr2=2.23e-10  M=0.000 μB ∫|m|=0.000 μB
SCF converged after 17 iterations
Magnetization: 0.0000 μB (126.0000 up, 126.0000 down)
Absolute magnetization: 0.0000 μB (∫|ρ↑−ρ↓|, with the PAW one-centre terms)
E sigma→0 (E₀):  -59448.995718 eV

Our DFT code, spin-polarised r²SCAN, polymorph S13, seeded moments: opposed 1 (some lines and columns)
Crystal: 34 atoms, lattice volume = 428.010 Å³
Starting moments: Σ|m| = 34 μB on 34 of 34 sites
SCF iter   1: F=-59416.132092 eV  dr2=6.17e1  M=0.000 μB ∫|m|=5.316 μB
SCF iter   2: F=-59437.895387 eV  dr2=2.16e1  M=0.000 μB ∫|m|=4.108 μB
SCF iter   9: F=-59448.993206 eV  dr2=6.01e-4  M=0.000 μB ∫|m|=0.194 μB
SCF iter  17: F=-59448.995718 eV  dr2=8.38e-11  M=0.000 μB ∫|m|=0.000 μB
SCF converged after 17 iterations
Magnetization: 0.0000 μB (126.0000 up, 126.0000 down)
Absolute magnetization: 0.0000 μB (∫|ρ↑−ρ↓|, with the PAW one-centre terms)
E sigma→0 (E₀):  -59448.995718 eV

Our DFT code, spin-polarised r²SCAN, polymorph S13, seeded moments: opposed 2 (some lines and columns)
Crystal: 34 atoms, lattice volume = 428.010 Å³
Starting moments: Σ|m| = 34 μB on 34 of 34 sites
SCF iter   1: F=-59416.147885 eV  dr2=6.19e1  M=0.000 μB ∫|m|=4.617 μB
SCF iter   2: F=-59438.054316 eV  dr2=2.16e1  M=0.000 μB ∫|m|=3.524 μB
SCF iter   9: F=-59448.993417 eV  dr2=4.80e-4  M=0.000 μB ∫|m|=0.179 μB
SCF iter  17: F=-59448.995718 eV  dr2=9.07e-11  M=0.000 μB ∫|m|=0.000 μB
SCF converged after 17 iterations
Magnetization: 0.0000 μB (126.0000 up, 126.0000 down)
Absolute magnetization: 0.0000 μB (∫|ρ↑−ρ↓|, with the PAW one-centre terms)
E sigma→0 (E₀):  -59448.995718 eV

Our DFT code, spin-polarised r²SCAN, polymorph S14, seeded moments: parallel (some lines and columns)
Crystal: 34 atoms, lattice volume = 406.682 Å³
Starting moments: Σ|m| = 34 μB on 34 of 34 sites
SCF iter   1: F=-59416.347651 eV  dr2=6.37e1  M=0.000 μB ∫|m|=3.370 μB
SCF iter   2: F=-59437.958033 eV  dr2=2.28e1  M=0.000 μB ∫|m|=2.376 μB
SCF iter   9: F=-59448.999283 eV  dr2=2.72e-4  M=0.000 μB ∫|m|=0.123 μB
SCF iter  17: F=-59449.000205 eV  dr2=1.50e-10  M=0.000 μB ∫|m|=0.000 μB
SCF converged after 17 iterations
Magnetization: 0.0000 μB (126.0000 up, 126.0000 down)
Absolute magnetization: 0.0000 μB (∫|ρ↑−ρ↓|, with the PAW one-centre terms)
E sigma→0 (E₀):  -59449.000205 eV

Our DFT code, spin-polarised r²SCAN, polymorph S14, seeded moments: opposed 1 (some lines and columns)
Crystal: 34 atoms, lattice volume = 406.682 Å³
Starting moments: Σ|m| = 34 μB on 34 of 34 sites
SCF iter   1: F=-59414.751007 eV  dr2=6.42e1  M=0.000 μB ∫|m|=5.167 μB
SCF iter   2: F=-59437.334030 eV  dr2=2.27e1  M=0.000 μB ∫|m|=3.970 μB
SCF iter   9: F=-59448.997663 eV  dr2=6.73e-4  M=0.000 μB ∫|m|=0.189 μB
SCF iter  17: F=-59449.000205 eV  dr2=4.49e-11  M=0.000 μB ∫|m|=0.000 μB
SCF converged after 17 iterations
Magnetization: 0.0000 μB (126.0000 up, 126.0000 down)
Absolute magnetization: 0.0000 μB (∫|ρ↑−ρ↓|, with the PAW one-centre terms)
E sigma→0 (E₀):  -59449.000205 eV

Our DFT code, spin-polarised r²SCAN, polymorph S14, seeded moments: opposed 2 (some lines and columns)
Crystal: 34 atoms, lattice volume = 406.682 Å³
Starting moments: Σ|m| = 34 μB on 34 of 34 sites
SCF iter   1: F=-59414.932425 eV  dr2=6.41e1  M=0.000 μB ∫|m|=4.794 μB
SCF iter   2: F=-59437.409764 eV  dr2=2.27e1  M=0.000 μB ∫|m|=3.655 μB
SCF iter   9: F=-59448.997823 eV  dr2=5.31e-4  M=0.000 μB ∫|m|=0.182 μB
SCF iter  17: F=-59449.000205 eV  dr2=6.84e-11  M=0.000 μB ∫|m|=0.000 μB
SCF converged after 17 iterations
Magnetization: 0.0000 μB (126.0000 up, 126.0000 down)
Absolute magnetization: 0.0000 μB (∫|ρ↑−ρ↓|, with the PAW one-centre terms)
E sigma→0 (E₀):  -59449.000205 eV

Our DFT code, spin-polarised r²SCAN, polymorph S16, seeded moments: parallel (some lines and columns)
Crystal: 34 atoms, lattice volume = 427.887 Å³
Starting moments: Σ|m| = 34 μB on 34 of 34 sites
SCF iter   1: F=-59417.506347 eV  dr2=6.15e1  M=0.000 μB ∫|m|=3.387 μB
SCF iter   2: F=-59438.471967 eV  dr2=2.17e1  M=0.000 μB ∫|m|=2.378 μB
SCF iter   9: F=-59448.981998 eV  dr2=2.38e-4  M=0.000 μB ∫|m|=0.124 μB
SCF iter  17: F=-59448.982904 eV  dr2=2.41e-10  M=0.000 μB ∫|m|=0.000 μB
SCF converged after 17 iterations
Magnetization: 0.0000 μB (126.0000 up, 126.0000 down)
Absolute magnetization: 0.0000 μB (∫|ρ↑−ρ↓|, with the PAW one-centre terms)
E sigma→0 (E₀):  -59448.982904 eV

Our DFT code, spin-polarised r²SCAN, polymorph S16, seeded moments: opposed 1 (some lines and columns)
Crystal: 34 atoms, lattice volume = 427.887 Å³
Starting moments: Σ|m| = 34 μB on 34 of 34 sites
SCF iter   1: F=-59415.717515 eV  dr2=6.21e1  M=0.000 μB ∫|m|=5.282 μB
SCF iter   2: F=-59437.843540 eV  dr2=2.16e1  M=0.000 μB ∫|m|=4.049 μB
SCF iter   9: F=-59448.980507 eV  dr2=4.25e-4  M=0.000 μB ∫|m|=0.191 μB
SCF iter  17: F=-59448.982904 eV  dr2=1.10e-10  M=0.000 μB ∫|m|=0.000 μB
SCF converged after 17 iterations
Magnetization: 0.0000 μB (126.0000 up, 126.0000 down)
Absolute magnetization: 0.0000 μB (∫|ρ↑−ρ↓|, with the PAW one-centre terms)
E sigma→0 (E₀):  -59448.982904 eV

Our DFT code, spin-polarised r²SCAN, polymorph S16, seeded moments: opposed 2 (some lines and columns)
Crystal: 34 atoms, lattice volume = 427.887 Å³
Starting moments: Σ|m| = 34 μB on 34 of 34 sites
SCF iter   1: F=-59416.231335 eV  dr2=6.19e1  M=0.000 μB ∫|m|=4.612 μB
SCF iter   2: F=-59437.991605 eV  dr2=2.17e1  M=0.000 μB ∫|m|=3.506 μB
SCF iter   9: F=-59448.980592 eV  dr2=5.14e-4  M=0.000 μB ∫|m|=0.178 μB
SCF iter  17: F=-59448.982904 eV  dr2=1.17e-10  M=0.000 μB ∫|m|=0.000 μB
SCF converged after 17 iterations
Magnetization: 0.0000 μB (126.0000 up, 126.0000 down)
Absolute magnetization: 0.0000 μB (∫|ρ↑−ρ↓|, with the PAW one-centre terms)
E sigma→0 (E₀):  -59448.982904 eV

Our DFT code, spin-polarised r²SCAN, polymorph S23, seeded moments: parallel (some lines and columns)
Crystal: 34 atoms, lattice volume = 448.164 Å³
Starting moments: Σ|m| = 34 μB on 34 of 34 sites
SCF iter   1: F=-59417.769024 eV  dr2=6.11e1  M=0.000 μB ∫|m|=3.369 μB
SCF iter   2: F=-59438.659232 eV  dr2=2.13e1  M=0.000 μB ∫|m|=2.375 μB
SCF iter   9: F=-59448.995532 eV  dr2=1.26e-4  M=0.000 μB ∫|m|=0.125 μB
SCF iter  17: F=-59448.996376 eV  dr2=4.73e-10  M=0.000 μB ∫|m|=0.000 μB
SCF converged after 17 iterations
Magnetization: 0.0000 μB (126.0000 up, 126.0000 down)
Absolute magnetization: 0.0000 μB (∫|ρ↑−ρ↓|, with the PAW one-centre terms)
E sigma→0 (E₀):  -59448.996376 eV

Our DFT code, spin-polarised r²SCAN, polymorph S23, seeded moments: opposed 1 (some lines and columns)
Crystal: 34 atoms, lattice volume = 448.164 Å³
Starting moments: Σ|m| = 34 μB on 34 of 34 sites
SCF iter   1: F=-59416.267342 eV  dr2=6.14e1  M=0.000 μB ∫|m|=5.261 μB
SCF iter   2: F=-59438.042609 eV  dr2=2.13e1  M=0.000 μB ∫|m|=4.072 μB
SCF iter   9: F=-59448.993972 eV  dr2=4.65e-4  M=0.000 μB ∫|m|=0.192 μB
SCF iter  17: F=-59448.996376 eV  dr2=2.49e-10  M=0.000 μB ∫|m|=0.000 μB
SCF converged after 17 iterations
Magnetization: 0.0000 μB (126.0000 up, 126.0000 down)
Absolute magnetization: 0.0000 μB (∫|ρ↑−ρ↓|, with the PAW one-centre terms)
E sigma→0 (E₀):  -59448.996376 eV

Our DFT code, spin-polarised r²SCAN, polymorph S23, seeded moments: opposed 2 (some lines and columns)
Crystal: 34 atoms, lattice volume = 448.164 Å³
Starting moments: Σ|m| = 34 μB on 34 of 34 sites
SCF iter   1: F=-59416.416781 eV  dr2=6.15e1  M=0.000 μB ∫|m|=4.804 μB
SCF iter   2: F=-59438.163837 eV  dr2=2.13e1  M=0.000 μB ∫|m|=3.685 μB
SCF iter   9: F=-59448.994003 eV  dr2=4.35e-4  M=0.000 μB ∫|m|=0.186 μB
SCF iter  17: F=-59448.996376 eV  dr2=2.53e-10  M=0.000 μB ∫|m|=0.000 μB
SCF converged after 17 iterations
Magnetization: 0.0000 μB (126.0000 up, 126.0000 down)
Absolute magnetization: 0.0000 μB (∫|ρ↑−ρ↓|, with the PAW one-centre terms)
E sigma→0 (E₀):  -59448.996376 eV

Our DFT code, spin-polarised r²SCAN, polymorph S260, seeded moments: parallel (some lines and columns)
Crystal: 34 atoms, lattice volume = 427.267 Å³
Starting moments: Σ|m| = 34 μB on 34 of 34 sites
SCF iter   1: F=-59410.551281 eV  dr2=6.49e1  M=1.000 μB ∫|m|=3.551 μB
SCF iter   2: F=-59439.603618 eV  dr2=1.84e1  M=0.000 μB ∫|m|=2.421 μB
SCF iter   9: F=-59448.746282 eV  dr2=8.34e-5  M=0.000 μB ∫|m|=0.125 μB
SCF iter  17: F=-59448.747112 eV  dr2=7.97e-11  M=0.000 μB ∫|m|=0.000 μB
SCF converged after 17 iterations
Magnetization: 0.0000 μB (126.0000 up, 126.0000 down)
Absolute magnetization: 0.0000 μB (∫|ρ↑−ρ↓|, with the PAW one-centre terms)
E sigma→0 (E₀):  -59448.747112 eV

Our DFT code, spin-polarised r²SCAN, polymorph S260, seeded moments: opposed 1 (some lines and columns)
Crystal: 34 atoms, lattice volume = 427.267 Å³
Starting moments: Σ|m| = 34 μB on 34 of 34 sites
SCF iter   1: F=-59413.424252 eV  dr2=6.16e1  M=0.000 μB ∫|m|=5.632 μB
SCF iter   2: F=-59438.470126 eV  dr2=1.91e1  M=0.000 μB ∫|m|=4.256 μB
SCF iter   9: F=-59448.744952 eV  dr2=1.37e-4  M=0.000 μB ∫|m|=0.190 μB
SCF iter  17: F=-59448.747112 eV  dr2=1.72e-10  M=0.000 μB ∫|m|=0.000 μB
SCF converged after 17 iterations
Magnetization: 0.0000 μB (126.0000 up, 126.0000 down)
Absolute magnetization: 0.0000 μB (∫|ρ↑−ρ↓|, with the PAW one-centre terms)
E sigma→0 (E₀):  -59448.747112 eV

Our DFT code, spin-polarised r²SCAN, polymorph S260, seeded moments: opposed 2 (some lines and columns)
Crystal: 34 atoms, lattice volume = 427.267 Å³
Starting moments: Σ|m| = 34 μB on 34 of 34 sites
SCF iter   1: F=-59413.590954 eV  dr2=6.17e1  M=0.000 μB ∫|m|=4.928 μB
SCF iter   2: F=-59438.628307 eV  dr2=1.91e1  M=0.000 μB ∫|m|=3.655 μB
SCF iter   9: F=-59448.745040 eV  dr2=1.23e-4  M=0.000 μB ∫|m|=0.178 μB
SCF iter  17: F=-59448.747112 eV  dr2=1.75e-10  M=0.000 μB ∫|m|=0.000 μB
SCF converged after 17 iterations
Magnetization: 0.0000 μB (126.0000 up, 126.0000 down)
Absolute magnetization: 0.0000 μB (∫|ρ↑−ρ↓|, with the PAW one-centre terms)
E sigma→0 (E₀):  -59448.747112 eV

Our DFT code, spin-polarised r²SCAN, polymorph S27, seeded moments: parallel (some lines and columns)
Crystal: 34 atoms, lattice volume = 428.999 Å³
Starting moments: Σ|m| = 34 μB on 34 of 34 sites
SCF iter   1: F=-59417.504736 eV  dr2=6.15e1  M=0.000 μB ∫|m|=3.383 μB
SCF iter   2: F=-59438.460786 eV  dr2=2.17e1  M=0.000 μB ∫|m|=2.377 μB
SCF iter   9: F=-59448.960081 eV  dr2=2.42e-4  M=0.000 μB ∫|m|=0.124 μB
SCF iter  17: F=-59448.960990 eV  dr2=2.32e-10  M=0.000 μB ∫|m|=0.000 μB
SCF converged after 17 iterations
Magnetization: 0.0000 μB (126.0000 up, 126.0000 down)
Absolute magnetization: 0.0000 μB (∫|ρ↑−ρ↓|, with the PAW one-centre terms)
E sigma→0 (E₀):  -59448.960990 eV

Our DFT code, spin-polarised r²SCAN, polymorph S27, seeded moments: opposed 1 (some lines and columns)
Crystal: 34 atoms, lattice volume = 428.999 Å³
Starting moments: Σ|m| = 34 μB on 34 of 34 sites
SCF iter   1: F=-59415.868348 eV  dr2=6.19e1  M=0.000 μB ∫|m|=5.317 μB
SCF iter   2: F=-59437.814993 eV  dr2=2.16e1  M=0.000 μB ∫|m|=4.124 μB
SCF iter   9: F=-59448.958565 eV  dr2=4.85e-4  M=0.000 μB ∫|m|=0.193 μB
SCF iter  17: F=-59448.960990 eV  dr2=1.04e-10  M=0.000 μB ∫|m|=0.000 μB
SCF converged after 17 iterations
Magnetization: 0.0000 μB (126.0000 up, 126.0000 down)
Absolute magnetization: 0.0000 μB (∫|ρ↑−ρ↓|, with the PAW one-centre terms)
E sigma→0 (E₀):  -59448.960990 eV

Our DFT code, spin-polarised r²SCAN, polymorph S27, seeded moments: opposed 2 (some lines and columns)
Crystal: 34 atoms, lattice volume = 428.999 Å³
Starting moments: Σ|m| = 34 μB on 34 of 34 sites
SCF iter   1: F=-59415.966880 eV  dr2=6.21e1  M=0.000 μB ∫|m|=4.709 μB
SCF iter   2: F=-59437.945572 eV  dr2=2.17e1  M=0.000 μB ∫|m|=3.600 μB
SCF iter   9: F=-59448.958685 eV  dr2=4.21e-4  M=0.000 μB ∫|m|=0.181 μB
SCF iter  17: F=-59448.960990 eV  dr2=1.22e-10  M=0.000 μB ∫|m|=0.000 μB
SCF converged after 17 iterations
Magnetization: 0.0000 μB (126.0000 up, 126.0000 down)
Absolute magnetization: 0.0000 μB (∫|ρ↑−ρ↓|, with the PAW one-centre terms)
E sigma→0 (E₀):  -59448.960990 eV

Our DFT code, spin-polarised r²SCAN, polymorph S32, seeded moments: parallel (some lines and columns)
Crystal: 34 atoms, lattice volume = 448.959 Å³
Starting moments: Σ|m| = 34 μB on 34 of 34 sites
SCF iter   1: F=-59416.378961 eV  dr2=6.38e1  M=0.000 μB ∫|m|=3.387 μB
SCF iter   2: F=-59438.183774 eV  dr2=2.24e1  M=0.000 μB ∫|m|=2.377 μB
SCF iter   9: F=-59448.971134 eV  dr2=2.01e-4  M=0.000 μB ∫|m|=0.125 μB
SCF iter  17: F=-59448.972020 eV  dr2=6.18e-10  M=0.000 μB ∫|m|=0.000 μB
SCF converged after 17 iterations
Magnetization: 0.0000 μB (126.0000 up, 126.0000 down)
Absolute magnetization: 0.0000 μB (∫|ρ↑−ρ↓|, with the PAW one-centre terms)
E sigma→0 (E₀):  -59448.972020 eV

Our DFT code, spin-polarised r²SCAN, polymorph S32, seeded moments: opposed 1 (some lines and columns)
Crystal: 34 atoms, lattice volume = 448.959 Å³
Starting moments: Σ|m| = 34 μB on 34 of 34 sites
SCF iter   1: F=-59414.636954 eV  dr2=6.44e1  M=0.000 μB ∫|m|=5.281 μB
SCF iter   2: F=-59437.590047 eV  dr2=2.23e1  M=0.000 μB ∫|m|=4.041 μB
SCF iter   9: F=-59448.969674 eV  dr2=3.78e-4  M=0.000 μB ∫|m|=0.192 μB
SCF iter  17: F=-59448.972020 eV  dr2=4.07e-10  M=0.000 μB ∫|m|=0.000 μB
SCF converged after 17 iterations
Magnetization: 0.0000 μB (126.0000 up, 126.0000 down)
Absolute magnetization: 0.0000 μB (∫|ρ↑−ρ↓|, with the PAW one-centre terms)
E sigma→0 (E₀):  -59448.972020 eV

Our DFT code, spin-polarised r²SCAN, polymorph S32, seeded moments: opposed 2 (some lines and columns)
Crystal: 34 atoms, lattice volume = 448.959 Å³
Starting moments: Σ|m| = 34 μB on 34 of 34 sites
SCF iter   1: F=-59414.811488 eV  dr2=6.45e1  M=0.000 μB ∫|m|=4.657 μB
SCF iter   2: F=-59437.716774 eV  dr2=2.24e1  M=0.000 μB ∫|m|=3.528 μB
SCF iter   9: F=-59448.969861 eV  dr2=3.04e-4  M=0.000 μB ∫|m|=0.176 μB
SCF iter  17: F=-59448.972020 eV  dr2=5.61e-10  M=0.000 μB ∫|m|=0.000 μB
SCF converged after 17 iterations
Magnetization: 0.0000 μB (126.0000 up, 126.0000 down)
Absolute magnetization: 0.0000 μB (∫|ρ↑−ρ↓|, with the PAW one-centre terms)
E sigma→0 (E₀):  -59448.972020 eV

Our DFT code, spin-polarised r²SCAN, polymorph S9, seeded moments: parallel (some lines and columns)
Crystal: 34 atoms, lattice volume = 407.154 Å³
Starting moments: Σ|m| = 34 μB on 34 of 34 sites
SCF iter   1: F=-59416.446483 eV  dr2=6.37e1  M=0.000 μB ∫|m|=3.351 μB
SCF iter   2: F=-59437.937776 eV  dr2=2.29e1  M=0.000 μB ∫|m|=2.367 μB
SCF iter   9: F=-59448.989660 eV  dr2=2.50e-4  M=0.000 μB ∫|m|=0.122 μB
SCF iter  17: F=-59448.990566 eV  dr2=1.51e-10  M=0.000 μB ∫|m|=0.000 μB
SCF converged after 17 iterations
Magnetization: 0.0000 μB (126.0000 up, 126.0000 down)
Absolute magnetization: 0.0000 μB (∫|ρ↑−ρ↓|, with the PAW one-centre terms)
E sigma→0 (E₀):  -59448.990566 eV

Our DFT code, spin-polarised r²SCAN, polymorph S9, seeded moments: opposed 1 (some lines and columns)
Crystal: 34 atoms, lattice volume = 407.154 Å³
Starting moments: Σ|m| = 34 μB on 34 of 34 sites
SCF iter   1: F=-59414.921932 eV  dr2=6.41e1  M=0.000 μB ∫|m|=5.135 μB
SCF iter   2: F=-59437.332842 eV  dr2=2.28e1  M=0.000 μB ∫|m|=3.949 μB
SCF iter   9: F=-59448.988069 eV  dr2=6.28e-4  M=0.000 μB ∫|m|=0.188 μB
SCF iter  17: F=-59448.990566 eV  dr2=5.82e-11  M=0.000 μB ∫|m|=0.000 μB
SCF converged after 17 iterations
Magnetization: 0.0000 μB (126.0000 up, 126.0000 down)
Absolute magnetization: 0.0000 μB (∫|ρ↑−ρ↓|, with the PAW one-centre terms)
E sigma→0 (E₀):  -59448.990566 eV

Our DFT code, spin-polarised r²SCAN, polymorph S9, seeded moments: opposed 2 (some lines and columns)
Crystal: 34 atoms, lattice volume = 407.154 Å³
Starting moments: Σ|m| = 34 μB on 34 of 34 sites
SCF iter   1: F=-59415.055859 eV  dr2=6.42e1  M=0.000 μB ∫|m|=4.675 μB
SCF iter   2: F=-59437.422046 eV  dr2=2.28e1  M=0.000 μB ∫|m|=3.555 μB
SCF iter   9: F=-59448.988287 eV  dr2=4.38e-4  M=0.000 μB ∫|m|=0.179 μB
SCF iter  17: F=-59448.990566 eV  dr2=1.03e-10  M=0.000 μB ∫|m|=0.000 μB
SCF converged after 17 iterations
Magnetization: 0.0000 μB (126.0000 up, 126.0000 down)
Absolute magnetization: 0.0000 μB (∫|ρ↑−ρ↓|, with the PAW one-centre terms)
E sigma→0 (E₀):  -59448.990566 eV
